# Thermal conductivity of the lattice: K2Na2Ca10Ag3HgCl28, polymorph F2

The nominal charges in K2Na2Ca10Ag3HgCl28 are K +1, Na +1, Ca +2, Ag +1, Hg +1 and Cl -1.

Thermal conductivity of the lattice of polymorph F2, from three-phonon and isotope scattering in the learned potential (phono3py, relaxation times, with the terms between branches)
Polymorph F2 is an ensemble of orderings. The values are for ordering F2-1 (P1, 46 atoms) and ordering F2-98 (P1, 46 atoms), which stand for 61% and 16% of its weight at 300 K, each for itself and for any uncalculated orderings that are assigned to it. Its values are their averages with those weights, scaled to add up to one, at every temperature, and a spread is their weighted standard deviation. Each is a periodic ordering, so disorder within a crystal isn't included.
| T (K) | Mean over directions (W/(m K)) | Share from coherence between branches | Spread among orderings |
| --- | --- | --- | --- |
| 100 | 0.614 | 52% | 0.032 |
| 200 | 0.622 | 72% | 0.019 |
| 300 | 0.602 | 80% | 0.014 |
| 600 | 0.549 | 88% | 0.0079 |
| 900 | 0.510 | 92% | 0.0060 |

At 300 K, in W/(m K)
| Mean | Error bar | Along a in ordering F2-1 | Along b in ordering F2-1 | Along c in ordering F2-1 | Mean with 30 nm grains |
| --- | --- | --- | --- | --- | --- |
| 0.602 | ±0.023 | 0.606 | 0.716 | 0.508 | 0.592 |

Sources of the error bar of ordering F2-1, added in quadrature
| Source | Arithmetic | Change (W/(m K)) |
| --- | --- | --- |
| Mesh, carried on to an endless one | (0.610 − 0.595)/(∛(126/30) − 1) | 0.024 |
| Range of the constants | 0.592 − 0.595 | −0.003 |

Diffusivity κ/C and effusivity √(κC) of ordering F2-1, from the mean conductivity and the harmonic heat capacity
| T (K) | κ (W/(m K)) | C (MJ/(m³ K)) | Diffusivity (mm²/s) | Effusivity (W √s/(m² K)) |
| --- | --- | --- | --- | --- |
| 100 | 0.630 | 1.07 | 0.591 | 820 |
| 300 | 0.610 | 1.48 | 0.412 | 950 |
| 600 | 0.553 | 1.54 | 0.359 | 920 |

The modes of ordering F2-1 at 300 K, with medians weighted by the heat carried as particles
| Median frequency (THz) | Speed (km/s) | Lifetime (ps) | Mean free path (nm) |
| --- | --- | --- | --- |
| 2.4 | 0.99 | 0.82 | 0.90 |

Anharmonicity of ordering F2-1
| T (K) | Width ÷ frequency, capped at 100%, mean by heat capacity | Heat capacity in overdamped modes | Anharmonic share of the rms force |
| --- | --- | --- | --- |
| 100 | 2.7% | 0.0% | 22% |
| 300 | 7.6% | 0.0% | 37% |
| 600 | 15.0% | 0.0% | 61% |

Limits and warnings
The bar is the mean's alone, and covers the mesh and the range of the third-order constants, but those constants weren't tested against DFT for ordering F2-1 or ordering F2-98. It doesn't cover the harmonic supercell's size, four-phonon scattering, the shift of frequencies with temperature or defects, which may matter more.
The error bar is the weighted mean of the orderings' own, which are 0.024 for ordering F2-1 and 0.019 for ordering F2-98.
This is the lattice's part alone. If it is a metal, as in the DFT that relaxed it, the electrons carry heat too and scatter the phonons, and both are left out.
In ordering F2-98 the modes' widths at 300 K average 8% of their frequencies, counting none as over 100%, and modes wider than their frequency hold 0.0% of the heat capacity. The theory takes the widths to be small, so the value is far rougher than its bar.
The potential has no spins, so magnetic order, its heat capacity and its coupling to the lattice are left out.
In ordering F2-1 61% of the rms force at 600 K isn't harmonic, so its values at that temperature and above are rough.
For Ag in ordering F2-1 57% of the rms force isn't harmonic at 300 K, so that element's motion is rough from there.
In ordering F2-98 46% of the rms force at 300 K isn't harmonic, so its values at that temperature and above are rough.
For Hg in ordering F2-98 51% of the rms force isn't harmonic at 100 K, so that element's motion is rough from there.
No separate long-range electric term is added to the phonons, so the splitting of longitudinal from transverse optical modes is missing at Γ and rough near it.
The values are for a perfect crystal, and assume that the phase survives at each temperature.

Wall time and hardware
The test of anharmonicity, the third-order constants and phono3py's three runs, in the learned potential, for ordering F2-1 (46 atoms in the cell): 1,759 s on one H100 and 20 CPU cores, both shared with up to five other calculations.
The test of anharmonicity, the third-order constants and phono3py's three runs, in the learned potential, for ordering F2-98 (46 atoms in the cell): 2,355 s on one H100 and 20 CPU cores, both shared with up to five other calculations.




Further known sources of error: the mesh of k-points or wave vectors.